# Phonons of SrGeO3 in DFT: Sr6Ti3Ge2RuO18

Calculated with VASP (r²SCAN+rVV10) and phonopy.

## The displacements

| Run | Atom | Displacement (Å) | Energy above the undisplaced cell (meV) | Restoring force over displacement (eV/Å²) | Electronic steps |
| --- | --- | --- | --- | --- | --- |
| 1 | O 1 | 0.0200 −0.0000 0.0000 | 5.92 | 28.643 | 11 |
| 2 | O 1 | 0.0042 0.0196 −0.0000 | 2.92 | 14.552 | 12 |
| 3 | O 1 | 0.0000 0.0057 0.0192 | 0.50 | 4.843 | 12 |
| 4 | O 2 | 0.0200 −0.0000 0.0000 | 1.69 | 7.187 | 12 |
| 5 | O 2 | 0.0042 0.0196 −0.0000 | 1.32 | 6.427 | 11 |
| 6 | O 2 | 0.0000 0.0057 0.0192 | 6.19 | 31.323 | 12 |
| 7 | O 3 | 0.0200 −0.0000 0.0000 | 4.06 | 20.376 | 13 |
| 8 | O 3 | 0.0042 0.0196 −0.0000 | 2.73 | 13.358 | 12 |
| 9 | O 3 | 0.0000 0.0057 0.0192 | 1.95 | 9.344 | 12 |
| 10 | O 4 | 0.0200 −0.0000 0.0000 | 4.08 | 20.064 | 12 |
| 11 | O 4 | 0.0042 0.0196 −0.0000 | 4.31 | 20.548 | 12 |
| 12 | O 4 | 0.0000 0.0057 0.0192 | 1.79 | 9.246 | 12 |
| 13 | O 6 | 0.0200 −0.0000 0.0000 | 2.77 | 13.646 | 12 |
| 14 | O 6 | 0.0042 0.0196 −0.0000 | 5.22 | 26.219 | 13 |
| 15 | O 6 | 0.0000 0.0057 0.0192 | 2.22 | 11.610 | 12 |
| 16 | O 7 | 0.0200 −0.0000 0.0000 | 0.94 | 5.537 | 12 |
| 17 | O 7 | 0.0042 0.0196 −0.0000 | 3.86 | 19.717 | 12 |
| 18 | O 7 | 0.0000 0.0057 0.0192 | 5.05 | 25.845 | 13 |
| 19 | O 8 | 0.0200 −0.0000 0.0000 | 2.52 | 12.250 | 12 |
| 20 | O 8 | 0.0042 0.0196 −0.0000 | 3.54 | 16.547 | 12 |
| 21 | O 8 | 0.0000 0.0057 0.0192 | 2.68 | 11.066 | 12 |
| 22 | O 9 | 0.0200 −0.0000 0.0000 | 5.37 | 28.490 | 12 |
| 23 | O 9 | 0.0042 0.0196 −0.0000 | 2.52 | 13.429 | 13 |
| 24 | O 9 | 0.0000 0.0057 0.0192 | 0.24 | 4.657 | 12 |
| 25 | O 10 | 0.0200 −0.0000 0.0000 | 1.04 | 5.475 | 13 |
| 26 | O 10 | 0.0042 0.0196 −0.0000 | 1.62 | 8.400 | 12 |
| 27 | O 10 | 0.0000 0.0057 0.0192 | 5.09 | 26.488 | 12 |
| 28 | O 12 | 0.0200 −0.0000 0.0000 | 1.19 | 5.392 | 12 |
| 29 | O 12 | 0.0042 0.0196 −0.0000 | 1.37 | 7.250 | 12 |
| 30 | O 12 | 0.0000 0.0057 0.0192 | 5.33 | 26.721 | 12 |
| 31 | O 13 | 0.0200 −0.0000 0.0000 | 4.56 | 22.330 | 12 |
| 32 | O 13 | 0.0042 0.0196 −0.0000 | 1.68 | 7.637 | 12 |
| 33 | O 13 | 0.0000 0.0057 0.0192 | 1.76 | 9.340 | 12 |
| 34 | O 15 | 0.0200 −0.0000 0.0000 | 1.33 | 6.290 | 12 |
| 35 | O 15 | 0.0042 0.0196 −0.0000 | 2.25 | 11.533 | 12 |
| 36 | O 15 | 0.0000 0.0057 0.0192 | 5.48 | 28.321 | 12 |
| 37 | O 17 | 0.0200 −0.0000 0.0000 | 4.42 | 21.654 | 12 |
| 38 | O 17 | 0.0042 0.0196 −0.0000 | 2.13 | 10.720 | 11 |
| 39 | O 17 | 0.0000 0.0057 0.0192 | 1.86 | 9.038 | 12 |
| 40 | O 18 | 0.0200 −0.0000 0.0000 | 2.55 | 13.578 | 13 |
| 41 | O 18 | 0.0042 0.0196 −0.0000 | 6.10 | 30.192 | 12 |
| 42 | O 18 | 0.0000 0.0057 0.0192 | 2.10 | 11.266 | 12 |
| 43 | O 19 | 0.0200 −0.0000 0.0000 | 1.11 | 6.079 | 12 |
| 44 | O 19 | 0.0042 0.0196 −0.0000 | 0.99 | 5.139 | 12 |
| 45 | O 19 | 0.0000 0.0057 0.0192 | 5.87 | 28.598 | 12 |
| 46 | O 23 | 0.0200 −0.0000 0.0000 | 2.64 | 12.713 | 12 |
| 47 | O 23 | 0.0042 0.0196 −0.0000 | 4.72 | 24.011 | 12 |
| 48 | O 23 | 0.0000 0.0057 0.0192 | 2.15 | 11.740 | 12 |
| 49 | O 24 | 0.0200 −0.0000 0.0000 | 1.46 | 6.757 | 12 |
| 50 | O 24 | 0.0042 0.0196 −0.0000 | 1.96 | 10.051 | 12 |
| 51 | O 24 | 0.0000 0.0057 0.0192 | 5.83 | 28.284 | 12 |
| 52 | O 26 | 0.0200 −0.0000 0.0000 | 1.08 | 5.459 | 12 |
| 53 | O 26 | 0.0042 0.0196 −0.0000 | 4.21 | 21.804 | 12 |
| 54 | O 26 | 0.0000 0.0057 0.0192 | 5.09 | 26.229 | 12 |
| 55 | Ge 37 | 0.0200 −0.0000 0.0000 | 8.11 | 37.637 | 12 |
| 56 | Ge 37 | 0.0042 0.0196 −0.0000 | 6.62 | 33.279 | 12 |
| 57 | Ge 37 | 0.0000 0.0057 0.0192 | 8.07 | 39.678 | 12 |
| 58 | Ge 38 | 0.0200 −0.0000 0.0000 | 7.69 | 37.807 | 12 |
| 59 | Ge 38 | 0.0042 0.0196 −0.0000 | 8.02 | 39.011 | 11 |
| 60 | Ge 38 | 0.0000 0.0057 0.0192 | 8.55 | 41.930 | 13 |
| 61 | Ge 39 | 0.0200 −0.0000 0.0000 | 7.40 | 36.715 | 13 |
| 62 | Ge 39 | 0.0042 0.0196 −0.0000 | 6.83 | 33.956 | 12 |
| 63 | Ge 39 | 0.0000 0.0057 0.0192 | 7.66 | 41.249 | 12 |
| 64 | Ge 42 | 0.0200 −0.0000 0.0000 | 7.12 | 36.503 | 13 |
| 65 | Ge 42 | 0.0042 0.0196 −0.0000 | 7.65 | 38.548 | 12 |
| 66 | Ge 42 | 0.0000 0.0057 0.0192 | 8.45 | 42.339 | 12 |
| 67 | Ge 43 | 0.0200 −0.0000 0.0000 | 4.72 | 22.626 | 13 |
| 68 | Ge 43 | 0.0042 0.0196 −0.0000 | 7.24 | 35.534 | 12 |
| 69 | Ge 43 | 0.0000 0.0057 0.0192 | 10.44 | 51.530 | 12 |
| 70 | Ge 46 | 0.0200 −0.0000 0.0000 | 4.78 | 23.755 | 12 |
| 71 | Ge 46 | 0.0042 0.0196 −0.0000 | 7.29 | 36.945 | 12 |
| 72 | Ge 46 | 0.0000 0.0057 0.0192 | 10.26 | 51.189 | 12 |
| 73 | Sr 49 | 0.0200 −0.0000 0.0000 | 1.56 | 8.216 | 12 |
| 74 | Sr 49 | 0.0042 0.0196 −0.0000 | 1.48 | 7.773 | 12 |
| 75 | Sr 49 | 0.0000 0.0057 0.0192 | 1.23 | 6.721 | 12 |
| 76 | Sr 50 | 0.0200 −0.0000 0.0000 | 1.25 | 6.509 | 11 |
| 77 | Sr 50 | 0.0042 0.0196 −0.0000 | 1.43 | 7.164 | 12 |
| 78 | Sr 50 | 0.0000 0.0057 0.0192 | 1.54 | 7.781 | 12 |
| 79 | Sr 51 | 0.0200 −0.0000 0.0000 | 1.52 | 7.305 | 12 |
| 80 | Sr 51 | 0.0042 0.0196 −0.0000 | 1.47 | 7.417 | 12 |
| 81 | Sr 51 | 0.0000 0.0057 0.0192 | 1.60 | 7.537 | 12 |
| 82 | Sr 52 | 0.0200 −0.0000 0.0000 | 1.44 | 7.367 | 12 |
| 83 | Sr 52 | 0.0042 0.0196 −0.0000 | 1.73 | 9.141 | 13 |
| 84 | Sr 52 | 0.0000 0.0057 0.0192 | 1.34 | 7.363 | 12 |
| 85 | Sr 53 | 0.0200 −0.0000 0.0000 | 1.68 | 8.071 | 12 |
| 86 | Sr 53 | 0.0042 0.0196 −0.0000 | 1.28 | 6.260 | 12 |
| 87 | Sr 53 | 0.0000 0.0057 0.0192 | 1.35 | 6.741 | 12 |
| 88 | Sr 55 | 0.0200 −0.0000 0.0000 | 1.32 | 6.702 | 12 |
| 89 | Sr 55 | 0.0042 0.0196 −0.0000 | 1.36 | 6.799 | 12 |
| 90 | Sr 55 | 0.0000 0.0057 0.0192 | 1.53 | 7.730 | 12 |
| 91 | O 1 | −0.0200 0.0000 −0.0000 | 5.54 | 28.665 | 12 |
| 92 | O 1 | −0.0042 −0.0196 0.0000 | 3.00 | 15.067 | 13 |
| 93 | O 1 | −0.0000 −0.0057 −0.0192 | 1.43 | 4.802 | 12 |
| 94 | O 2 | −0.0200 0.0000 −0.0000 | 1.16 | 7.042 | 11 |
| 95 | O 2 | −0.0042 −0.0196 0.0000 | 1.25 | 6.413 | 12 |
| 96 | O 2 | −0.0000 −0.0057 −0.0192 | 5.74 | 28.380 | 12 |
| 97 | O 3 | −0.0200 0.0000 −0.0000 | 4.31 | 21.457 | 12 |
| 98 | O 3 | −0.0042 −0.0196 0.0000 | 2.69 | 13.723 | 12 |
| 99 | O 3 | −0.0000 −0.0057 −0.0192 | 1.81 | 9.494 | 12 |
| 100 | O 4 | −0.0200 0.0000 −0.0000 | 4.18 | 21.274 | 12 |
| 101 | O 4 | −0.0042 −0.0196 0.0000 | 4.13 | 21.689 | 12 |
| 102 | O 4 | −0.0000 −0.0057 −0.0192 | 1.91 | 9.264 | 12 |
| 103 | O 6 | −0.0200 0.0000 −0.0000 | 2.56 | 12.974 | 11 |
| 104 | O 6 | −0.0042 −0.0196 0.0000 | 4.89 | 24.386 | 13 |
| 105 | O 6 | −0.0000 −0.0057 −0.0192 | 2.44 | 11.713 | 12 |
| 106 | O 7 | −0.0200 0.0000 −0.0000 | 1.23 | 5.318 | 12 |
| 107 | O 7 | −0.0042 −0.0196 0.0000 | 3.91 | 19.102 | 12 |
| 108 | O 7 | −0.0000 −0.0057 −0.0192 | 4.88 | 23.810 | 12 |
| 109 | O 8 | −0.0200 0.0000 −0.0000 | 2.49 | 12.813 | 12 |
| 110 | O 8 | −0.0042 −0.0196 0.0000 | 3.15 | 16.900 | 12 |
| 111 | O 8 | −0.0000 −0.0057 −0.0192 | 1.77 | 11.207 | 13 |
| 112 | O 9 | −0.0200 0.0000 −0.0000 | 6.04 | 28.603 | 11 |
| 113 | O 9 | −0.0042 −0.0196 0.0000 | 2.81 | 13.269 | 12 |
| 114 | O 9 | −0.0000 −0.0057 −0.0192 | 1.63 | 4.741 | 12 |
| 115 | O 10 | −0.0200 0.0000 −0.0000 | 1.11 | 5.261 | 12 |
| 116 | O 10 | −0.0042 −0.0196 0.0000 | 1.68 | 8.121 | 12 |
| 117 | O 10 | −0.0000 −0.0057 −0.0192 | 5.09 | 24.424 | 12 |
| 118 | O 12 | −0.0200 0.0000 −0.0000 | 0.98 | 5.496 | 13 |
| 119 | O 12 | −0.0042 −0.0196 0.0000 | 1.47 | 6.972 | 12 |
| 120 | O 12 | −0.0000 −0.0057 −0.0192 | 4.93 | 24.602 | 12 |
| 121 | O 13 | −0.0200 0.0000 −0.0000 | 4.11 | 21.039 | 12 |
| 122 | O 13 | −0.0042 −0.0196 0.0000 | 1.32 | 7.356 | 12 |
| 123 | O 13 | −0.0000 −0.0057 −0.0192 | 1.98 | 9.380 | 11 |
| 124 | O 15 | −0.0200 0.0000 −0.0000 | 1.20 | 6.340 | 12 |
| 125 | O 15 | −0.0042 −0.0196 0.0000 | 2.35 | 11.417 | 12 |
| 126 | O 15 | −0.0000 −0.0057 −0.0192 | 6.44 | 31.317 | 12 |
| 127 | O 17 | −0.0200 0.0000 −0.0000 | 4.01 | 20.479 | 12 |
| 128 | O 17 | −0.0042 −0.0196 0.0000 | 2.15 | 10.670 | 12 |
| 129 | O 17 | −0.0000 −0.0057 −0.0192 | 1.75 | 8.954 | 12 |
| 130 | O 18 | −0.0200 0.0000 −0.0000 | 2.75 | 12.874 | 12 |
| 131 | O 18 | −0.0042 −0.0196 0.0000 | 6.31 | 31.891 | 12 |
| 132 | O 18 | −0.0000 −0.0057 −0.0192 | 2.38 | 11.123 | 12 |
| 133 | O 19 | −0.0200 0.0000 −0.0000 | 1.31 | 5.994 | 12 |
| 134 | O 19 | −0.0042 −0.0196 0.0000 | 1.07 | 5.161 | 12 |
| 135 | O 19 | −0.0000 −0.0057 −0.0192 | 6.20 | 31.790 | 12 |
| 136 | O 23 | −0.0200 0.0000 −0.0000 | 2.59 | 13.383 | 12 |
| 137 | O 23 | −0.0042 −0.0196 0.0000 | 4.98 | 24.514 | 12 |
| 138 | O 23 | −0.0000 −0.0057 −0.0192 | 2.55 | 11.727 | 12 |
| 139 | O 24 | −0.0200 0.0000 −0.0000 | 1.28 | 6.912 | 12 |
| 140 | O 24 | −0.0042 −0.0196 0.0000 | 2.03 | 9.915 | 12 |
| 141 | O 24 | −0.0000 −0.0057 −0.0192 | 6.08 | 31.291 | 12 |
| 142 | O 26 | −0.0200 0.0000 −0.0000 | 1.13 | 5.575 | 12 |
| 143 | O 26 | −0.0042 −0.0196 0.0000 | 4.33 | 20.902 | 12 |
| 144 | O 26 | −0.0000 −0.0057 −0.0192 | 5.00 | 24.206 | 11 |
| 145 | Ge 37 | −0.0200 0.0000 −0.0000 | 7.58 | 39.463 | 12 |
| 146 | Ge 37 | −0.0042 −0.0196 0.0000 | 6.11 | 30.074 | 13 |
| 147 | Ge 37 | −0.0000 −0.0057 −0.0192 | 7.95 | 40.703 | 13 |
| 148 | Ge 38 | −0.0200 0.0000 −0.0000 | 7.00 | 35.836 | 13 |
| 149 | Ge 38 | −0.0042 −0.0196 0.0000 | 7.51 | 38.937 | 13 |
| 150 | Ge 38 | −0.0000 −0.0057 −0.0192 | 8.04 | 40.342 | 13 |
| 151 | Ge 39 | −0.0200 0.0000 −0.0000 | 7.22 | 37.109 | 12 |
| 152 | Ge 39 | −0.0042 −0.0196 0.0000 | 6.87 | 34.689 | 12 |
| 153 | Ge 39 | −0.0000 −0.0057 −0.0192 | 7.96 | 37.043 | 12 |
| 154 | Ge 42 | −0.0200 0.0000 −0.0000 | 7.75 | 37.170 | 12 |
| 155 | Ge 42 | −0.0042 −0.0196 0.0000 | 7.77 | 38.948 | 12 |
| 156 | Ge 42 | −0.0000 −0.0057 −0.0192 | 8.13 | 40.152 | 12 |
| 157 | Ge 43 | −0.0200 0.0000 −0.0000 | 4.56 | 23.837 | 13 |
| 158 | Ge 43 | −0.0042 −0.0196 0.0000 | 7.35 | 36.817 | 12 |
| 159 | Ge 43 | −0.0000 −0.0057 −0.0192 | 10.53 | 53.443 | 12 |
| 160 | Ge 46 | −0.0200 0.0000 −0.0000 | 4.71 | 23.242 | 12 |
| 161 | Ge 46 | −0.0042 −0.0196 0.0000 | 7.09 | 34.890 | 12 |
| 162 | Ge 46 | −0.0000 −0.0057 −0.0192 | 10.64 | 52.939 | 13 |
| 163 | Sr 49 | −0.0200 0.0000 −0.0000 | 1.72 | 8.207 | 12 |
| 164 | Sr 49 | −0.0042 −0.0196 0.0000 | 1.62 | 7.790 | 12 |
| 165 | Sr 49 | −0.0000 −0.0057 −0.0192 | 1.50 | 6.923 | 12 |
| 166 | Sr 50 | −0.0200 0.0000 −0.0000 | 1.36 | 6.528 | 12 |
| 167 | Sr 50 | −0.0042 −0.0196 0.0000 | 1.44 | 7.215 | 12 |
| 168 | Sr 50 | −0.0000 −0.0057 −0.0192 | 1.55 | 7.612 | 12 |
| 169 | Sr 51 | −0.0200 0.0000 −0.0000 | 1.39 | 7.260 | 13 |
| 170 | Sr 51 | −0.0042 −0.0196 0.0000 | 1.51 | 7.492 | 12 |
| 171 | Sr 51 | −0.0000 −0.0057 −0.0192 | 1.45 | 7.712 | 13 |
| 172 | Sr 52 | −0.0200 0.0000 −0.0000 | 1.51 | 7.360 | 12 |
| 173 | Sr 52 | −0.0042 −0.0196 0.0000 | 1.95 | 9.232 | 12 |
| 174 | Sr 52 | −0.0000 −0.0057 −0.0192 | 1.57 | 7.182 | 12 |
| 175 | Sr 53 | −0.0200 0.0000 −0.0000 | 1.55 | 8.071 | 11 |
| 176 | Sr 53 | −0.0042 −0.0196 0.0000 | 1.21 | 6.187 | 12 |
| 177 | Sr 53 | −0.0000 −0.0057 −0.0192 | 1.31 | 6.557 | 12 |
| 178 | Sr 55 | −0.0200 0.0000 −0.0000 | 1.36 | 6.692 | 11 |
| 179 | Sr 55 | −0.0042 −0.0196 0.0000 | 1.34 | 6.720 | 13 |
| 180 | Sr 55 | −0.0000 −0.0057 −0.0192 | 1.59 | 7.885 | 13 |

## The run that the report quotes

```
DAV:   6    -0.756918770715E+03    0.65245E-03   -0.77728E-03  7904   0.640E-01    0.414E-01
DAV:   7    -0.756918836175E+03   -0.65461E-04   -0.53875E-03  8112   0.512E-01    0.269E-01
DAV:   8    -0.756918814883E+03    0.21292E-04   -0.10042E-03  8336   0.211E-01    0.966E-02
DAV:   9    -0.756918801027E+03    0.13856E-04   -0.37147E-04  7792   0.135E-01    0.390E-02
DAV:  10    -0.756918810597E+03   -0.95692E-05   -0.91611E-05  7888   0.398E-02    0.273E-02
DAV:  11    -0.756918813625E+03   -0.30287E-05   -0.89853E-06  4592   0.350E-02    0.162E-02
DAV:  12    -0.756918814747E+03   -0.11221E-05   -0.49672E-06  4320   0.142E-02
   1 F= -.75691881E+03 E0= -.75691881E+03  d E =-.326683E-30
```

```
  FREE ENERGIE OF THE ION-ELECTRON SYSTEM (eV)
  ---------------------------------------------------
  free  energy   TOTEN  =      -756.91881475 eV

  energy  without entropy=     -756.91881475  energy(sigma->0) =     -756.91881475
 POSITION                                       TOTAL-FORCE (eV/Angst)
 -----------------------------------------------------------------------------------
      4.36276      4.29251      1.63931        -0.007418      0.000894      0.028309
      3.74690      7.58354      1.35403        -0.013955     -0.001110      0.005205
      7.15491      4.28613      1.47031         0.000331     -0.003611      0.001211
      2.81500      5.96734      7.13566        -0.004459     -0.010929     -0.004503
      3.55322      8.54731      9.16596        -0.004834      0.000369      0.000392
      7.31161      3.36145      7.16290        -0.005643     -0.005430     -0.003865
      2.28666     10.85739      6.80844         0.007046      0.002012     -0.004317
      7.71198     10.74025      7.86406         0.039182     -0.057635     -0.080335
      2.08968      6.96451      3.73805         0.016017      0.006085      0.035592
      0.22614      1.12729      1.01403         0.000722      0.004141      0.013810
     10.48199     11.70616      9.62223        -0.002379     -0.004183     -0.013825
      4.13771      2.70811      6.33231        -0.063026      0.092819     -0.495646
      5.80737      5.84298      6.74915        -0.007504     -0.009096     -0.002200
      2.99615      2.09320      2.77220         0.004341      0.010348      0.027376
      8.01119      7.17870      0.04154         0.001753     -0.007452      0.006786
      3.39652      9.47200      3.47337         0.002514      0.002519     -0.002686
      1.52306      4.40752      1.66317        -0.006589      0.002605      0.000642
      5.05338     11.05909      8.75155         0.054294      0.004116     -0.070448
      6.00851      3.73749      3.99857         0.001802     -0.001350      0.006132
      8.42147      1.97606      3.82783        -0.009158     -0.001611      0.003801
      9.18507      8.42593      8.97310         0.003029      0.003944     -0.003152
      2.69694      5.65474     10.59473        -0.000022      0.003640     -0.005206
      1.29603      3.68099      8.12480        -0.009155      0.005111     -0.004379
      9.01701      8.75102      5.33095        -0.006648      0.006612     -0.004971
      5.65475      1.77435      1.88472        -0.009335      0.006376     -0.000100
      6.17014      9.27563      1.47388         0.001223      0.009087      0.018698
      8.61845      5.86894      6.89821        -0.014052     -0.007720     -0.038352
      7.89313      6.86610      3.50061         0.002747      0.008376     -0.003215
      1.69112      4.08242      5.30531         0.015526     -0.011439      0.005825
      4.69962      9.09596      6.63769         0.000202      0.004158     -0.008355
      4.90076      6.99047      3.88711         0.005120      0.003388     -0.003689
      6.57042     10.12534      4.30395         0.005633      0.001214      0.017622
      6.34537      8.54094      8.99696         0.017546     -0.000219     -0.029279
      6.96123      5.24990      9.28223         0.023738      0.005991     -0.005590
      4.53799      3.55781      9.16238        -0.049209     -0.304634     -0.329546
      9.41210      9.15246      2.51147         0.005807     -0.006740     -0.001552
      3.57612      7.74153      3.07390        -0.020972      0.002865     -0.012205
      9.21298      7.94273      3.80873        -0.009490     -0.010058     -0.011923
      7.85194      9.51389      9.16008        -0.020444      0.000897      0.048109
      7.13201      5.09192      7.56236         0.013216     -0.002938      0.022641
      1.49515      4.89071      6.82754         0.003105      0.018052      0.021093
      5.84892      3.49975      2.28792         0.011364     -0.003118     -0.013389
      6.40667     12.00930      7.96020         0.021113      0.271882      1.028911
      4.85921      9.33370      8.34834        -0.026487      0.011291      0.026190
      2.85619      3.31956      1.47618         0.005348     -0.002416     -0.034084
      2.07835     10.42839      2.66040        -0.000960     -0.000047     -0.008423
      8.62978      2.40506      7.97586         0.003892      0.000239      0.009188
      4.30143      0.81849      2.65689         0.008633     -0.003548     -0.014480
      6.53591      7.91037      5.49558         0.004216     -0.003592      0.004803
      6.47512      1.61575      5.41287         0.036454     -0.011307     -0.023160
      8.62311      4.46111      3.59739        -0.003330      0.003236     -0.009454
      8.72184      6.40492     10.46628         0.001313      0.002102      0.003445
      6.22353      6.75248      1.63892        -0.002688      0.003418     -0.007548
      4.17222      4.92308      5.14068        -0.002229      0.022844     -0.016803
      2.19303      3.12599     10.53434         0.033364     -0.004144     -0.024720
      4.48460      6.08097      8.99734         0.004352     -0.025097      0.004326
      4.23300     11.21770      5.22340        -0.030461     -0.012314     -0.022650
      2.08502      8.37233      7.03888         0.004618     -0.003538      0.008204
      8.51510      9.70746      0.10192        -0.028348     -0.001297     -0.028013
      1.98629      6.42853      0.16999        -0.000766     -0.004062     -0.006247
 -----------------------------------------------------------------------------------
    total drift:                                0.009286      0.006662      0.024652
```

## Frequencies at the wave vectors that the supercell holds, in THz
